# Inelastic neutron scattering: RbCu2BO3, polymorph S6

The nominal charges in RbCu2BO3 are Rb +1, Cu +1, B +3 and O -2.

Inelastic neutron scattering of polymorph S6: peaks of a powder's coherent one-phonon spectrum at 20 K, from the learned potential's phonons, averaged over Q from 2 to 10 1/Å
A peak is a bin, 1.30 meV wide, that stands over three combined standard errors above the dip between it and any higher one. The search starts after the first bin that lies wholly above 0.1 THz, and at most the ten highest are listed.
| Energy (meV) | THz | S (fm² per meV and atom) | Standard error of S over ten batches of directions |
| --- | --- | --- | --- |
| 3.2 | 0.78 | 0.3556 | ±0.0114 |
| 5.8 | 1.41 | 0.3672 | ±0.0076 |
| 9.7 | 2.35 | 0.2017 | ±0.0038 |
| 12.3 | 2.98 | 0.1616 | ±0.0041 |
| 17.5 | 4.23 | 0.1997 | ±0.0040 |
| 25.3 | 6.12 | 0.0952 | ±0.0024 |
| 29.2 | 7.06 | 0.1030 | ±0.0031 |
| 47.3 | 11.45 | 0.0378 | ±0.0007 |
| 88.8 | 21.48 | 0.0688 | ±0.0010 |
| 95.3 | 23.05 | 0.0273 | ±0.0008 |

Limits and warnings
The bars cover the sampling alone. Incoherent scattering, absorption, scattering by several phonons and the modes' widths are left out, as is which Q and E an instrument can reach.
With the force constants interpolated between the supercell's own wave vectors, S6 has imaginary modes down to 0.22i THz, which are left out of any sum that meets them. At q = (0, 0, 1/8) in the conventional cell's reciprocal axes, interpolation gives 0.13i THz, and a supercell that holds that wave vector gives 0.35 THz. So that mode is an artefact of the interpolation.
In S6 42% of the rms force at 600 K isn't harmonic, so its values at that temperature and above are rough.
No separate long-range electric term is added to the phonons, so the splitting of longitudinal from transverse optical modes is missing at Γ and rough near it.
Neutrons are strongly absorbed by natural B, and that absorption is left out.

Wall time and hardware
The phonons, the pair distributions and the neutron spectra together, in the learned potential, for S6 (21 atoms in the cell): 22 s on one H100 and 20 CPU cores, both shared with up to five other calculations.
